# Thermodynamic integration for F1-1: Ti2Sn3S7O28

Its self-consistent runs, the preliminary ones and those for corrections included. Energies and band edges depend on the cutoff and k-points, and different programs and functionals share no zero
| Program | Functional | Cutoff (eV) | Cell | Å³/atom | k-points | Energy (eV) | Pressure (GPa) | Largest force (eV/Å) |
| --- | --- | --- | --- | --- | --- | --- | --- | --- |
| VASP | r2scan+rvv10 | 600 | Ti2Sn3S7O28 | 13.728 | 11 | −387.80225 | −0.155 | 0.0580 |
| VASP | r2scan+rvv10 | 600 | Ti4Sn6S14O56 | 17.190 | 3 | −744.82952 | −0.073 | 10.5082 |
| VASP | r2scan+rvv10 | 600 | Ti4Sn6S14O56 | 15.873 | 3 | −757.14448 | −3.856 | 9.4640 |
| VASP | r2scan+rvv10 | 600 | Ti4Sn6S14O56 | 19.931 | 3 | −735.46964 | −0.481 | 13.3305 |
| VASP | r2scan+rvv10 | 600 | Ti4Sn6S14O56 | 13.772 | 3 | −771.81511 | −0.239 | 3.4597 |
| VASP | r2scan+rvv10 | 600 | Ti4Sn6S14O56 | 28.790 | 3 | −732.84636 | −1.610 | 11.4369 |
| VASP | r2scan+rvv10 | 600 | Ti4Sn6S14O56 | 21.256 | 3 | −735.87242 | −1.735 | 7.6125 |
| VASP | r2scan+rvv10 | 600 | Ti4Sn6S14O56 | 14.773 | 3 | −759.33071 | −2.903 | 6.4694 |
| VASP | r2scan+rvv10 | 600 | Ti4Sn6S14O56 | 13.925 | 3 | −766.01811 | 0.969 | 7.9427 |
| VASP | r2scan+rvv10 | 600 | Ti4Sn6S14O56 | 24.820 | 3 | −734.25775 | −1.729 | 7.9299 |
| VASP | r2scan+rvv10 | 600 | Ti4Sn6S14O56 | 14.893 | 3 | −766.98555 | −1.859 | 5.6821 |
| VASP | r2scan+rvv10 | 600 | Ti4Sn6S14O56 | 14.007 | 3 | −770.86148 | −0.317 | 4.4596 |
| VASP | r2scan+rvv10 | 600 | Ti4Sn6S14O56 | 14.409 | 3 | −768.65251 | −1.638 | 6.5253 |
| VASP | r2scan+rvv10 | 600 | Ti4Sn6S14O56 | 14.209 | 3 | −762.53010 | −0.346 | 6.9069 |
